# A search under pressure: Mg5Zn4O2F14

DFT here is VASP in r²SCAN+rVV10.

S1 at 5 GPa, as DFT relaxed it:
Cm; a 38.289, b 3.057, c 4.551, α 90.0, β 90.3, γ 90.0
Mg 2a 0.046 0.500 0.239
Mg 2a 0.429 0.000 0.235
Mg 2a 0.105 0.000 0.744
Mg 2a 0.488 0.500 0.737
Mg 2a 0.372 0.500 0.731
Zn 2a 0.165 0.500 0.240
Zn 2a 0.251 0.500 0.179
Zn 2a 0.303 0.000 0.746
Zn 2a 0.218 0.000 0.676
O 2a 0.258 0.000 0.937
O 2a 0.211 0.500 0.434
F 2a 0.288 0.500 0.475
F 2a 0.182 0.000 0.976
F 2a 0.125 0.500 0.961
F 2a 0.009 0.500 0.949
F 2a 0.467 0.000 0.526
F 2a 0.392 0.000 0.948
F 2a 0.143 0.000 0.467
F 2a 0.067 0.000 0.029
F 2a 0.451 0.500 0.024
F 2a 0.328 0.500 0.959
F 2a 0.349 0.000 0.526
F 2a 0.084 0.500 0.529
F 2a 0.025 0.000 0.450
F 2a 0.409 0.500 0.446
Mg has 6 F at 1.92–1.98 Å; Zn has 4 or 6 O/F at 1.90–2.05 Å.

VASP's OSZICAR for S1 at 5 GPa, and the stress from its OUTCAR, to which the script adds a correction for the finite basis (the Pulay stress):
       N       E                     dE             d eps       ncg     rms          rms(c)
DAV:   1    -0.184781909998E+03   -0.18478E+03   -0.33988E+00 13672   0.187E+01    0.133E+00
DAV:   2    -0.184765459559E+03    0.16450E-01   -0.21954E-01 16232   0.793E+00    0.723E-01
DAV:   3    -0.184760576162E+03    0.48834E-02   -0.47049E-02 14832   0.492E+00    0.338E-01
DAV:   4    -0.184759905831E+03    0.67033E-03   -0.85608E-03 16152   0.237E+00    0.180E-01
DAV:   5    -0.184759259648E+03    0.64618E-03   -0.15052E-03 15816   0.805E-01    0.291E-02
DAV:   6    -0.184759220840E+03    0.38809E-04   -0.38101E-04 17056   0.412E-01    0.192E-02
DAV:   7    -0.184759205890E+03    0.14950E-04   -0.55529E-05 12936   0.418E-01    0.837E-03
DAV:   8    -0.184759191215E+03    0.14676E-04   -0.98482E-06  8312   0.335E-01    0.760E-03
DAV:   9    -0.184759191301E+03   -0.86282E-07   -0.12148E-04 14424   0.129E-01    0.841E-03
DAV:  10    -0.184759193563E+03   -0.22621E-05   -0.20595E-05  7808   0.511E-02
   1 F= -.18475919E+03 E0= -.18475919E+03  d E =-.154756E-20
  in kB      46.47814    46.37073    44.98182    -0.00000     0.00000    -0.02832
  external pressure =       45.94 kB  Pullay stress =        0.00 kB

S2 at 5 GPa, as DFT relaxed it:
Cm; a 38.275, b 3.061, c 4.555, α 90.0, β 90.6, γ 90.0
Mg 2a 0.319 0.500 0.629
Mg 2a 0.136 0.000 0.653
Mg 2a 0.203 0.500 0.618
Mg 2a 0.261 0.000 0.123
Mg 2a 0.378 0.000 0.132
Zn 2a 0.438 0.500 0.644
Zn 2a 0.023 0.000 0.719
Zn 2a 0.491 0.000 0.216
Zn 2a 0.077 0.500 0.156
O 2a 0.031 0.500 0.959
O 2a 0.484 0.500 0.455
F 2a 0.283 0.500 0.919
F 2a 0.224 0.000 0.830
F 2a 0.356 0.500 0.342
F 2a 0.416 0.000 0.416
F 2a 0.117 0.500 0.431
F 2a 0.239 0.500 0.328
F 2a 0.341 0.000 0.839
F 2a 0.455 0.000 0.909
F 2a 0.060 0.000 0.418
F 2a 0.160 0.500 0.851
F 2a 0.179 0.000 0.423
F 2a 0.298 0.000 0.420
F 2a 0.398 0.500 0.920
F 2a 0.098 0.000 0.929
Mg has 6 F at 1.92–1.99 Å; Zn has 4 or 6 O/F at 1.90–2.06 Å.

VASP's OSZICAR for S2 at 5 GPa, and the stress from its OUTCAR, to which the script adds a correction for the finite basis (the Pulay stress):
       N       E                     dE             d eps       ncg     rms          rms(c)
DAV:   1    -0.184711340549E+03   -0.18471E+03   -0.34112E+00 13624   0.180E+01    0.134E+00
DAV:   2    -0.184696820058E+03    0.14520E-01   -0.24617E-01 16040   0.712E+00    0.733E-01
DAV:   3    -0.184691293639E+03    0.55264E-02   -0.43125E-02 14920   0.484E+00    0.339E-01
DAV:   4    -0.184690679300E+03    0.61434E-03   -0.88395E-03 16584   0.242E+00    0.177E-01
DAV:   5    -0.184689930593E+03    0.74871E-03   -0.12603E-03 16008   0.101E+00    0.248E-02
DAV:   6    -0.184689888486E+03    0.42107E-04   -0.52857E-04 17376   0.484E-01    0.192E-02
DAV:   7    -0.184689870100E+03    0.18386E-04   -0.36665E-05 10936   0.411E-01    0.846E-03
DAV:   8    -0.184689835333E+03    0.34768E-04   -0.16151E-05  8600   0.474E-01    0.849E-03
DAV:   9    -0.184689832770E+03    0.25622E-05   -0.15284E-04 15328   0.219E-01    0.740E-03
DAV:  10    -0.184689841449E+03   -0.86783E-05   -0.69498E-05 11792   0.715E-02    0.575E-03
DAV:  11    -0.184689843692E+03   -0.22432E-05   -0.26844E-06  6304   0.257E-02
   1 F= -.18468984E+03 E0= -.18468984E+03  d E =-.664405E-13
  in kB      46.74204    46.34097    46.69343     0.00000     0.00000    -0.00462
  external pressure =       46.59 kB  Pullay stress =        0.00 kB

P1 at 5 GPa, as DFT relaxed it:
Cm; a 38.408, b 3.056, c 4.543, α 90.0, β 90.1, γ 90.0
Mg 2a 0.388 0.500 0.653
Mg 2a 0.004 0.000 0.654
Mg 2a 0.182 0.500 0.158
Mg 2a 0.446 0.000 0.152
Mg 2a 0.062 0.500 0.156
Zn 2a 0.268 0.500 0.203
Zn 2a 0.122 0.000 0.655
Zn 2a 0.235 0.000 0.710
Zn 2a 0.320 0.000 0.638
O 2a 0.227 0.500 0.949
O 2a 0.274 0.000 0.448
F 2a 0.199 0.000 0.397
F 2a 0.143 0.500 0.425
F 2a 0.366 0.000 0.858
F 2a 0.409 0.000 0.438
F 2a 0.026 0.500 0.446
F 2a 0.083 0.000 0.366
F 2a 0.425 0.500 0.941
F 2a 0.467 0.500 0.362
F 2a 0.101 0.500 0.879
F 2a 0.163 0.000 0.934
F 2a 0.305 0.500 0.910
F 2a 0.344 0.500 0.425
F 2a 0.483 0.000 0.863
F 2a 0.041 0.000 0.945
Mg has 6 O/F at 1.93–1.99 Å; Zn has 4 or 6 O/F at 1.90–2.05 Å.

VASP's OSZICAR for P1 at 5 GPa, and the stress from its OUTCAR, to which the script adds a correction for the finite basis (the Pulay stress):
       N       E                     dE             d eps       ncg     rms          rms(c)
DAV:   1    -0.184573280479E+03   -0.18457E+03   -0.33022E+00 13920   0.202E+01    0.130E+00
DAV:   2    -0.184564871134E+03    0.84093E-02   -0.26313E-01 16320   0.516E+00    0.750E-01
DAV:   3    -0.184559352932E+03    0.55182E-02   -0.50158E-02 14568   0.397E+00    0.350E-01
DAV:   4    -0.184558748252E+03    0.60468E-03   -0.98088E-03 15440   0.166E+00    0.203E-01
DAV:   5    -0.184557998512E+03    0.74974E-03   -0.14416E-03 15880   0.117E+00    0.304E-02
DAV:   6    -0.184558026008E+03   -0.27496E-04   -0.48482E-04 14992   0.390E-01    0.199E-02
DAV:   7    -0.184557995865E+03    0.30144E-04   -0.45235E-05 12504   0.226E-01    0.895E-03
DAV:   8    -0.184557973447E+03    0.22417E-04   -0.98484E-06  8040   0.234E-01    0.786E-03
DAV:   9    -0.184557966889E+03    0.65577E-05   -0.61002E-05 11256   0.144E-01
   1 F= -.18455797E+03 E0= -.18455797E+03  d E =-.461622E-30
  in kB      46.27757    45.98341    46.24209    -0.00000     0.00000    -0.04103
  external pressure =       46.17 kB  Pullay stress =        0.00 kB

ZnO at 5 GPa, as DFT relaxed it:
P63mc; a 3.199, b 3.199, c 5.144, α 90.0, β 90.0, γ 120.0
Zn 2b 0.333 0.667 0.500
O 2b 0.333 0.667 0.120
Zn has 4 O at 1.95–1.96 Å.

VASP's OSZICAR for ZnO at 5 GPa, and the stress from its OUTCAR, to which the script adds a correction for the finite basis (the Pulay stress):
       N       E                     dE             d eps       ncg     rms          rms(c)
DAV:   1    -0.352000057941E+02   -0.35200E+02   -0.76879E-01  2960   0.315E+01    0.151E+00
DAV:   2    -0.351367797285E+02    0.63226E-01   -0.28562E-01  2864   0.252E+01    0.199E-01
DAV:   3    -0.351380452458E+02   -0.12655E-02   -0.58825E-03  2864   0.260E+00    0.148E-01
DAV:   4    -0.351379274584E+02    0.11779E-03   -0.58499E-04  3312   0.564E-01    0.611E-02
DAV:   5    -0.351378199846E+02    0.10747E-03   -0.10344E-04  2800   0.167E-01    0.107E-02
DAV:   6    -0.351378194500E+02    0.53462E-06   -0.13869E-05  3344   0.639E-02    0.765E-03
DAV:   7    -0.351378279818E+02   -0.85318E-05   -0.20924E-06  1776   0.273E-02    0.178E-03
DAV:   8    -0.351378254996E+02    0.24822E-05   -0.49034E-07  1824   0.105E-02    0.331E-04
DAV:   9    -0.351378249582E+02    0.54142E-06   -0.10249E-07  1392   0.841E-03
   1 F= -.35137825E+02 E0= -.35137825E+02  d E =-.910013E-33
  in kB      47.68716    47.68716    48.83195     0.00000    -0.00000     0.00000
  external pressure =       48.07 kB  Pullay stress =        0.00 kB

ZnF2 at 5 GPa, as DFT relaxed it:
Pbcn; a 4.586, b 5.560, c 5.070, α 90.0, β 90.0, γ 90.0
Zn 4c 0.000 0.165 0.250
F 8d 0.237 0.106 0.577
Zn has 6 F at 1.96–2.05 Å.

VASP's OSZICAR for ZnF2 at 5 GPa, and the stress from its OUTCAR, to which the script adds a correction for the finite basis (the Pulay stress):
       N       E                     dE             d eps       ncg     rms          rms(c)
DAV:   1    -0.877271327302E+02   -0.87727E+02   -0.24790E+00  6464   0.196E+01    0.145E+00
DAV:   2    -0.876851632686E+02    0.41969E-01   -0.23345E-01  5496   0.228E+01    0.482E-01
DAV:   3    -0.876866691004E+02   -0.15058E-02   -0.30956E-02  7064   0.278E+00    0.256E-01
DAV:   4    -0.876856429262E+02    0.10262E-02   -0.17385E-03  7400   0.781E-01    0.113E-01
DAV:   5    -0.876851442328E+02    0.49869E-03   -0.55564E-04  5408   0.389E-01    0.198E-02
DAV:   6    -0.876850763671E+02    0.67866E-04   -0.49787E-05  6120   0.144E-01    0.804E-03
DAV:   7    -0.876850880169E+02   -0.11650E-04   -0.44452E-05  4992   0.953E-02    0.101E-02
DAV:   8    -0.876850887524E+02   -0.73553E-06   -0.55198E-06  2664   0.486E-02
   1 F= -.87685089E+02 E0= -.87685089E+02  d E =-.340951E-35
  in kB      45.89789    45.94409    45.90287     0.00000     0.00000     0.00000
  external pressure =       45.91 kB  Pullay stress =        0.00 kB

MgF2 at 5 GPa, as DFT relaxed it:
P42/mnm; a 4.528, b 4.528, c 2.994, α 90.0, β 90.0, γ 90.0
Mg 2b 0.000 0.000 0.500
F 4f 0.302 0.698 0.500
Mg has 6 F at 1.93–1.96 Å.

VASP's OSZICAR for MgF2 at 5 GPa, and the stress from its OUTCAR, to which the script adds a correction for the finite basis (the Pulay stress):
       N       E                     dE             d eps       ncg     rms          rms(c)
DAV:   1    -0.425884281102E+02   -0.42588E+02   -0.47359E-01  2192   0.858E+00    0.479E-01
DAV:   2    -0.425838525814E+02    0.45755E-02   -0.17994E-02  3296   0.144E+00    0.222E-01
DAV:   3    -0.425834142055E+02    0.43838E-03   -0.17576E-03  3168   0.371E-01    0.130E-01
DAV:   4    -0.425834780340E+02   -0.63829E-04   -0.81892E-04  2928   0.518E-01    0.736E-02
DAV:   5    -0.425833892659E+02    0.88768E-04   -0.24446E-04  3248   0.250E-01    0.781E-03
DAV:   6    -0.425833938622E+02   -0.45963E-05   -0.57493E-06  2736   0.194E-02    0.358E-03
DAV:   7    -0.425833938433E+02    0.18928E-07   -0.33654E-07  2144   0.115E-02
   1 F= -.42583394E+02 E0= -.42583394E+02  d E =-.447253E-23
  in kB      46.29698    46.29698    46.44269     0.00000     0.00000     0.00000
  external pressure =       46.35 kB  Pullay stress =        0.00 kB
